# A search for the full decomposition for S4: Na8Li7Ga7Cu8Br30

Its self-consistent runs, the preliminary ones and those for corrections included. Energies and band edges depend on the cutoff and k-points, and different programs and functionals share no zero
| Program | Functional | Cutoff (eV) | Cell | Å³/atom | k-points | Energy (eV) | Pressure (GPa) | Largest force (eV/Å) |
| --- | --- | --- | --- | --- | --- | --- | --- | --- |
| VASP | r2scan+rvv10 (spin) | 500 | Li1Br1 | 20.878 | 10 | −20.60768 |  | 0.0000 |
| VASP | r2scan+rvv10 | 600 | Li1Br1 | 20.242 | 8 | −20.60864 | 0.021 | 0.0000 |
| VASP | r2scan+rvv10 | 600 | Li1Br1 | 20.242 | 29 | −20.61835 | −0.082 | 0.0000 |
| VASP | r2scan+rvv10 (spin) | 500 | Na1Br1 | 26.321 | 10 | −19.96829 |  | 0.0000 |
| VASP | r2scan+rvv10 | 600 | Na1Br1 | 25.461 | 8 | −19.97009 | 0.025 | 0.0000 |
| VASP | r2scan+rvv10 | 600 | Na1Br1 | 25.461 | 20 | −19.97332 | 0.043 | 0.0000 |
| VASP | r2scan+rvv10 (spin) | 500 | Ga1Cu5 | 11.941 | 12 | −64.12941 |  | 0.0009 |
| VASP | r2scan+rvv10 | 600 | Ga1Cu5 | 11.731 | 15 | −64.17607 | 0.127 | 0.0007 |
| VASP | r2scan+rvv10 (spin) | 500 | Ga1Cu5 | 11.731 | 40 | −64.24060 |  | 0.0951 |
| VASP | r2scan+rvv10 | 500 | Ga1Cu5 | 11.731 | 40 | −64.24058 |  | 0.0953 |
| VASP | r2scan+rvv10 | 600 | Ga1Cu5 | 11.731 | 72 | −64.19735 | −0.143 | 0.0882 |
| VASP | r2scan+rvv10 (spin) | 500 | Ga2Cu6 | 12.082 | 12 | −86.15784 |  | 0.0960 |
| VASP | r2scan+rvv10 | 600 | Ga2Cu6 | 11.955 | 15 | −86.08307 | 0.116 | 0.0033 |
| VASP | r2scan+rvv10 (spin) | 500 | Ga2Cu6 | 11.955 | 35 | −86.12575 |  | 0.0041 |
| VASP | r2scan+rvv10 | 500 | Ga2Cu6 | 11.955 | 35 | −86.12575 |  | 0.0030 |
| VASP | r2scan+rvv10 | 600 | Ga2Cu6 | 11.955 | 60 | −86.16151 | 0.212 | 0.0061 |
| VASP | r2scan+rvv10 (spin) | 500 | Na4Ga4Br16 | 32.964 | 5 | −295.98360 |  | 0.1288 |
| VASP | r2scan+rvv10 | 600 | Na4Ga4Br16 | 30.933 | 3 | −296.10655 | −0.000 | 0.0036 |
| VASP | r2scan+rvv10 | 600 | Na4Ga4Br16 | 30.933 | 12 | −296.11767 | −0.004 | 0.0038 |
| VASP | r2scan+rvv10 (spin) | 500 | Ga4Cu16 | 12.005 | 8 | −214.29096 |  | 0.1214 |
| VASP | r2scan+rvv10 | 600 | Ga4Cu16 | 11.833 | 13 | −214.43650 | 0.111 | 0.0063 |
| VASP | r2scan+rvv10 (spin) | 500 | Ga4Cu16 | 11.833 | 27 | −214.58960 |  | 0.0727 |
| VASP | r2scan+rvv10 | 500 | Ga4Cu16 | 11.833 | 27 | −214.58961 |  | 0.0717 |
| VASP | r2scan+rvv10 | 600 | Ga4Cu16 | 11.833 | 48 | −214.48926 | −0.062 | 0.0437 |
| VASP | r2scan+rvv10 | 600 | Ga4Cu16 | 11.833 | 48 | −214.53955 | −0.137 | 0.0054 |
| VASP | r2scan+rvv10 (spin) | 500 | Li4Ga4Br16 | 30.351 | 5 | −298.41277 |  | 0.0699 |
| VASP | r2scan+rvv10 | 600 | Li4Ga4Br16 | 28.012 | 4 | −298.61732 | −0.016 | 0.0127 |
| VASP | r2scan+rvv10 | 600 | Li4Ga4Br16 | 28.012 | 14 | −298.62461 | 0.011 | 0.0129 |
| VASP | r2scan+rvv10 (spin) | 500 | Na4Li1Br5 | 25.190 | 5 | −100.41597 |  | 0.0445 |
| VASP | r2scan+rvv10 | 600 | Na4Li1Br5 | 24.414 | 4 | −100.43514 | 0.016 | 0.0064 |
| VASP | r2scan+rvv10 | 600 | Na4Li1Br5 | 24.414 | 14 | −100.44540 | 0.040 | 0.0057 |
| VASP | r2scan+rvv10 (spin) | 500 | Cu1Ga3Li4 | 13.994 | 9 | −62.38195 |  | 0.1006 |
| VASP | r2scan+rvv10 | 600 | Cu1Ga3Li4 | 13.822 | 15 | −62.25554 | −0.031 | 0.0008 |
| VASP | r2scan+rvv10 | 600 | Cu1Ga3Li4 | 13.822 | 50 | −62.39550 | −0.334 | 0.0518 |
| VASP | r2scan+rvv10 | 600 | Cu1Ga3Li4 | 13.739 | 50 | −62.43475 | 0.007 | 0.0042 |
| VASP | r2scan+rvv10 (spin) | 500 | Li11Ga12 | 14.958 | 8 | −185.21672 |  | 0.1578 |
| VASP | r2scan+rvv10 | 600 | Li11Ga12 | 14.816 | 10 | −185.18464 | 0.039 | 0.0135 |
| VASP | r2scan+rvv10 | 600 | Li11Ga12 | 14.816 | 45 | −185.17113 | 0.093 | 0.0359 |
| VASP | r2scan+rvv10 (spin) | 500 | Cu5Ga2Li1 | 12.193 | 15 | −80.01572 |  | 0.1016 |
| VASP | r2scan+rvv10 | 600 | Cu5Ga2Li1 | 12.021 | 16 | −79.91913 | 0.185 | 0.0013 |
| VASP | r2scan+rvv10 (spin) | 500 | Cu5Ga2Li1 | 12.021 | 39 | −79.92726 |  | 0.0175 |
| VASP | r2scan+rvv10 | 500 | Cu5Ga2Li1 | 12.021 | 39 | −79.92727 |  | 0.0203 |
| VASP | r2scan+rvv10 | 600 | Cu5Ga2Li1 | 12.021 | 60 | −79.88743 | 0.413 | 0.0010 |
| VASP | r2scan+rvv10 (spin) | 500 | Na4Ga4 | 22.828 | 8 | −58.07812 |  | 0.0227 |
| VASP | r2scan+rvv10 | 600 | Na4Ga4 | 21.941 | 10 | −58.28898 | 0.012 | 0.0037 |
| VASP | r2scan+rvv10 | 600 | Na4Ga4 | 21.941 | 36 | −58.46027 | 0.344 | 0.0290 |
| VASP | r2scan+rvv10 (spin) | 500 | Li6Ga4Cu2 | 13.591 | 9 | −92.96044 |  | 0.0271 |
| VASP | r2scan+rvv10 | 600 | Li6Ga4Cu2 | 13.577 | 12 | −92.99661 | −0.041 | 0.0231 |
| VASP | r2scan+rvv10 | 600 | Li6Ga4Cu2 | 13.577 | 48 | −93.07281 | −0.296 | 0.1263 |
| VASP | r2scan+rvv10 (spin) | 500 | Li5Ga4 | 14.825 | 12 | −67.37094 |  | 0.0476 |
| VASP | r2scan+rvv10 | 600 | Li5Ga4 | 14.632 | 12 | −67.39527 | 0.007 | 0.0255 |
| VASP | r2scan+rvv10 | 600 | Li5Ga4 | 14.632 | 50 | −67.52835 | −0.020 | 0.0459 |
| VASP | r2scan+rvv10 (spin) | 500 | Li1Ga1Cu2 | 12.401 | 10 | −36.85757 |  | 0.0000 |
| VASP | r2scan+rvv10 | 600 | Li1Ga1Cu2 | 12.186 | 16 | −36.85243 | 0.046 | 0.0000 |
| VASP | r2scan+rvv10 (spin) | 500 | Li1Ga1Cu2 | 12.186 | 29 | −36.91801 |  | 0.0000 |
| VASP | r2scan+rvv10 | 500 | Li1Ga1Cu2 | 12.186 | 29 | −36.91802 |  | 0.0000 |
| VASP | r2scan+rvv10 | 600 | Li1Ga1Cu2 | 12.186 | 84 | −36.89067 | −0.035 | 0.0000 |
